# Phonons of S1 in DFT: Ba4SnW3O14

Calculated with VASP (r²SCAN+rVV10) and phonopy.

## The displacements

| Run | Atom | Displacement (Å) | Energy above the undisplaced cell (meV) | Restoring force over displacement (eV/Å²) | Electronic steps |
| --- | --- | --- | --- | --- | --- |
| 1 | O 1 | 0.0117 0.0105 −0.0124 | 6.66 | 31.618 | 13 |
| 2 | O 1 | 0.0117 −0.0105 −0.0124 | 1.11 | 4.909 | 13 |
| 3 | O 1 | −0.0152 −0.0084 −0.0099 | 2.13 | 9.456 | 12 |
| 4 | O 5 | 0.0117 0.0105 −0.0124 | 1.21 | 6.130 | 13 |
| 5 | O 5 | 0.0117 −0.0105 −0.0124 | 3.65 | 17.894 | 13 |
| 6 | O 5 | −0.0152 −0.0084 −0.0099 | 4.56 | 18.556 | 14 |
| 7 | O 17 | 0.0117 0.0105 −0.0124 | 3.84 | 19.102 | 15 |
| 8 | O 17 | 0.0117 −0.0105 −0.0124 | 3.03 | 15.157 | 14 |
| 9 | O 17 | −0.0152 −0.0084 −0.0099 | 4.89 | 23.533 | 12 |
| 10 | O 25 | 0.0117 0.0105 −0.0124 | 1.55 | 7.966 | 14 |
| 11 | O 25 | 0.0117 −0.0105 −0.0124 | 5.04 | 24.839 | 12 |
| 12 | O 25 | −0.0152 −0.0084 −0.0099 | 2.82 | 14.661 | 14 |
| 13 | O 29 | 0.0117 0.0105 −0.0124 | 2.69 | 11.406 | 12 |
| 14 | O 29 | 0.0117 −0.0105 −0.0124 | 1.27 | 4.555 | 15 |
| 15 | O 29 | −0.0152 −0.0084 −0.0099 | 1.12 | 5.572 | 15 |
| 16 | O 41 | 0.0117 0.0105 −0.0124 | 2.68 | 10.273 | 14 |
| 17 | O 41 | −0.0152 −0.0084 −0.0099 | 3.36 | 16.867 | 12 |
| 18 | O 45 | 0.0117 0.0105 −0.0124 | 3.63 | 16.708 | 12 |
| 19 | O 45 | −0.0152 −0.0084 −0.0099 | 3.43 | 13.602 | 12 |
| 20 | O 49 | 0.0117 0.0105 −0.0124 | 1.87 | 7.024 | 11 |
| 21 | O 49 | 0.0117 −0.0105 −0.0124 | 5.44 | 24.288 | 14 |
| 22 | O 49 | −0.0152 −0.0084 −0.0099 | 3.99 | 17.464 | 15 |
| 23 | Sn 57 | 0.0117 0.0105 −0.0124 | 2.66 | 13.757 | 12 |
| 24 | Sn 57 | −0.0152 −0.0084 −0.0099 | 1.78 | 9.786 | 12 |
| 25 | Ba 61 | 0.0117 0.0105 −0.0124 | 1.55 | 6.106 | 13 |
| 26 | Ba 61 | −0.0152 −0.0084 −0.0099 | 1.40 | 5.592 | 14 |
| 27 | Ba 65 | 0.0117 0.0105 −0.0124 | 1.60 | 6.156 | 13 |
| 28 | Ba 65 | −0.0152 −0.0084 −0.0099 | 2.36 | 8.456 | 13 |
| 29 | Ba 69 | 0.0117 0.0105 −0.0124 | 1.35 | 5.983 | 14 |
| 30 | Ba 69 | 0.0117 −0.0105 −0.0124 | 1.38 | 6.467 | 11 |
| 31 | Ba 69 | −0.0152 −0.0084 −0.0099 | 1.25 | 4.603 | 15 |
| 32 | W 77 | 0.0117 0.0105 −0.0124 | 9.58 | 47.147 | 14 |
| 33 | W 77 | −0.0152 −0.0084 −0.0099 | 8.04 | 43.936 | 12 |
| 34 | W 81 | 0.0117 0.0105 −0.0124 | 11.60 | 54.367 | 13 |
| 35 | W 81 | 0.0117 −0.0105 −0.0124 | 9.70 | 46.256 | 12 |
| 36 | W 81 | −0.0152 −0.0084 −0.0099 | 8.46 | 41.669 | 13 |
| 37 | O 1 | −0.0117 −0.0105 0.0124 | 5.92 | 28.882 | 13 |
| 38 | O 1 | −0.0117 0.0105 0.0124 | 1.36 | 5.018 | 13 |
| 39 | O 1 | 0.0152 0.0084 0.0099 | 2.08 | 9.110 | 12 |
| 40 | O 5 | −0.0117 −0.0105 0.0124 | 1.73 | 6.156 | 13 |
| 41 | O 5 | −0.0117 0.0105 0.0124 | 4.06 | 18.196 | 13 |
| 42 | O 5 | 0.0152 0.0084 0.0099 | 3.45 | 19.123 | 17 |
| 43 | O 17 | −0.0117 −0.0105 0.0124 | 4.47 | 20.014 | 13 |
| 44 | O 17 | −0.0117 0.0105 0.0124 | 3.60 | 15.581 | 12 |
| 45 | O 17 | 0.0152 0.0084 0.0099 | 4.74 | 22.236 | 13 |
| 46 | O 25 | −0.0117 −0.0105 0.0124 | 2.14 | 8.053 | 15 |
| 47 | O 25 | −0.0117 0.0105 0.0124 | 5.03 | 23.139 | 13 |
| 48 | O 25 | 0.0152 0.0084 0.0099 | 3.42 | 14.123 | 12 |
| 49 | O 29 | −0.0117 −0.0105 0.0124 | 2.33 | 11.295 | 15 |
| 50 | O 29 | −0.0117 0.0105 0.0124 | 1.04 | 4.599 | 13 |
| 51 | O 29 | 0.0152 0.0084 0.0099 | 1.59 | 5.556 | 13 |
| 52 | O 41 | −0.0117 −0.0105 0.0124 | 1.91 | 10.258 | 12 |
| 53 | O 41 | 0.0152 0.0084 0.0099 | 3.74 | 16.257 | 12 |
| 54 | O 45 | −0.0117 −0.0105 0.0124 | 3.36 | 15.867 | 13 |
| 55 | O 45 | 0.0152 0.0084 0.0099 | 2.62 | 14.249 | 13 |
| 56 | O 49 | −0.0117 −0.0105 0.0124 | 1.44 | 7.089 | 16 |
| 57 | O 49 | −0.0117 0.0105 0.0124 | 5.11 | 26.046 | 13 |
| 58 | O 49 | 0.0152 0.0084 0.0099 | 3.58 | 18.001 | 13 |
| 59 | Sn 57 | −0.0117 −0.0105 0.0124 | 3.51 | 14.807 | 11 |
| 60 | Sn 57 | 0.0152 0.0084 0.0099 | 2.54 | 9.418 | 13 |
| 61 | Ba 61 | −0.0117 −0.0105 0.0124 | 1.41 | 6.197 | 11 |
| 62 | Ba 61 | 0.0152 0.0084 0.0099 | 1.32 | 5.609 | 13 |
| 63 | Ba 65 | −0.0117 −0.0105 0.0124 | 1.36 | 6.208 | 16 |
| 64 | Ba 65 | 0.0152 0.0084 0.0099 | 1.55 | 8.622 | 13 |
| 65 | Ba 69 | −0.0117 −0.0105 0.0124 | 1.53 | 6.008 | 15 |
| 66 | Ba 69 | −0.0117 0.0105 0.0124 | 1.65 | 6.292 | 15 |
| 67 | Ba 69 | 0.0152 0.0084 0.0099 | 1.09 | 4.683 | 13 |
| 68 | W 77 | −0.0117 −0.0105 0.0124 | 9.58 | 46.278 | 13 |
| 69 | W 77 | 0.0152 0.0084 0.0099 | 9.88 | 43.227 | 13 |
| 70 | W 81 | −0.0117 −0.0105 0.0124 | 10.89 | 55.718 | 13 |
| 71 | W 81 | −0.0117 0.0105 0.0124 | 9.32 | 46.453 | 13 |
| 72 | W 81 | 0.0152 0.0084 0.0099 | 9.00 | 43.183 | 13 |

## The run that the report quotes

```
DAV:   7    -0.173897112174E+04   -0.24091E-03   -0.36344E-03  1744   0.283E-01    0.114E-01
DAV:   8    -0.173897103834E+04    0.83395E-04   -0.79545E-04  1712   0.210E-01    0.996E-02
DAV:   9    -0.173897104381E+04   -0.54642E-05   -0.37684E-04  1400   0.731E-02    0.362E-02
DAV:  10    -0.173897102669E+04    0.17119E-04   -0.85752E-05  1304   0.608E-02    0.394E-02
DAV:  11    -0.173897102272E+04    0.39637E-05   -0.20182E-05  1016   0.281E-02    0.956E-03
DAV:  12    -0.173897101967E+04    0.30559E-05   -0.39416E-06   704   0.205E-02    0.546E-03
DAV:  13    -0.173897102076E+04   -0.10872E-05   -0.19998E-06   680   0.155E-02
   1 F= -.17389710E+04 E0= -.17389710E+04  d E =-.137542E-39
```

```
  FREE ENERGIE OF THE ION-ELECTRON SYSTEM (eV)
  ---------------------------------------------------
  free  energy   TOTEN  =     -1738.97102076 eV

  energy  without entropy=    -1738.97102076  energy(sigma->0) =    -1738.97102076
 POSITION                                       TOTAL-FORCE (eV/Angst)
 -----------------------------------------------------------------------------------
     -4.68622     -4.27931     -5.81316         0.004430     -0.014903      0.002621
      5.98506     -4.27931    -12.64553        -0.136489     -0.403438      0.352328
      3.79358     -4.27931     -5.81107         0.009319     -0.009030      0.006867
     -2.49474     -4.27931    -12.64762         0.004853     -0.012355      0.003187
      1.99341     -4.34649    -14.98500         0.036856      0.012134      0.021185
     -0.19807     -4.34649     -8.15054         0.032282      0.040633      0.024672
      4.04183      1.44493     -8.14949         0.038002     -0.007343      0.002458
     -8.67787     -4.34649     -8.15263         0.028969     -0.000164      0.004371
      1.74516     -1.51210    -12.64657         0.009987      0.005136      0.000962
     -0.44632     -1.51210     -5.81212        -0.003129      0.042261      0.015211
     10.22497     -1.51210    -12.64448         0.015007      0.015719      0.010021
     -2.49474     -7.30352    -12.64762         0.003693      0.012466      0.002822
     -4.43797     -1.44493     -8.15159         0.033749      0.003216      0.009957
      6.23331     -1.44493    -14.98395         0.010410     -0.061369      0.079924
      4.04183     -1.44493     -8.14949         0.031606     -0.003114      0.008484
     -2.24649     -1.44493    -14.98605         0.030870      0.001625      0.005059
      3.98150     -2.68146    -13.90700         0.076411     -0.022836      0.009658
      1.79001     -2.68146     -7.07254         0.008819      0.003318     -0.012107
      6.02991      3.10996     -7.07149         0.021900      0.000974     -0.014764
     -0.25840     -8.47287    -13.90805         0.008552     -0.000340     -0.014411
     -2.44989     -3.10996     -7.07359         0.008346      0.003644     -0.012225
      8.22140     -3.10996    -13.90595        -0.317498     -0.028941      0.058654
      6.02991     -3.10996     -7.07149         0.011622      0.000403     -0.016295
     -0.25840     -3.10996    -13.90805         0.018493      0.001129     -0.014117
     -2.10012     -1.67268    -12.42242        -0.009175      0.009600     -0.026876
      2.13978     -7.46410    -12.42137        -0.003797      0.014847     -0.030632
      6.37968     -1.67268    -12.42033        -0.058154     -0.009219      0.046285
      4.18819     -1.67268     -5.58587        -0.011357      0.011182     -0.024209
     -0.43241     -1.69486     -8.51717        -0.014760      0.002952      0.000896
      3.80749      4.09655     -8.51612        -0.001349      0.006006     -0.012003
     -2.48083     -7.48628    -15.35267        -0.016320     -0.005168     -0.004439
      1.75907     -1.69486    -15.35163        -0.008631     -0.013685      0.013122
     -2.10012     -9.91016    -12.42242        -0.009951     -0.010120     -0.027470
      2.13978     -4.11874    -12.42137        -0.001794     -0.003707     -0.034215
     -0.05171     -4.11874     -5.58691        -0.011759     -0.003770     -0.021170
      4.18819      1.67268     -5.58587        -0.004165     -0.014847     -0.019681
      5.99897     -4.09655    -15.35058        -0.042810     -0.025384      0.038734
      3.80749     -4.09655     -8.51612        -0.008094      0.005553     -0.002636
     -2.48083     -4.09655    -15.35267        -0.011954      0.001336     -0.002918
     -4.67231     -4.09655     -8.51821        -0.014921      0.002534     -0.001051
     -2.59854      0.00000     -9.39592        -0.024629      0.000762      0.016853
      1.64136     -5.79142     -9.39488         0.010442      0.014905     -0.002480
      5.88127     -0.00000     -9.39383        -0.018142     -0.004196      0.008389
     -6.83844     -5.79142     -9.39697        -0.028794      0.000170      0.010378
      2.11851     -0.00000     -9.27228         0.018940     -0.005038      0.018717
     -0.07297     -0.00000     -2.43782         0.016929      0.004059      0.017400
      0.07010     -5.79142    -16.10778         0.016281      0.001927      0.021976
     -2.12139     -5.79142     -9.27332        -0.011866      0.015311      0.012442
     -0.28218     -7.16528    -10.82500        -0.000970      0.007400     -0.008823
      3.95772     -1.37386    -10.82395         0.005879     -0.011355      0.010730
      1.76624     -1.37386     -3.98950        -0.000111      0.005904      0.020084
     -4.52208     -1.37386    -10.82605         0.000942      0.006470      0.023165
     -0.28218     -4.41756    -10.82500         0.003934      0.027177      0.000881
      3.95772      1.37386    -10.82395         0.004136     -0.008295      0.020178
      1.76624      1.37386     -3.98950        -0.013162      0.007041      0.006345
      1.90931     -4.41756    -17.65946        -0.000151     -0.003492      0.022385
     -0.51492      0.00000     -9.75375         0.000571     -0.000231     -0.035048
      3.72498     -5.79142     -9.75270        -0.022505     -0.007480     -0.025241
      7.96488     -0.00000     -9.75165        -0.002677      0.000155     -0.034260
     -4.75482     -5.79142     -9.75479         0.006578      0.002988     -0.039459
      2.20712     -5.79142    -20.01566        -0.002866     -0.002637      0.004494
      0.01563     -5.79142    -13.18120        -0.005671     -0.003539      0.013766
      4.25554     -0.00000    -13.18015         0.011514      0.008779     -0.015379
      2.06405     -0.00000     -6.34569         0.032992     -0.000413     -0.010497
     -0.18099     -0.00000    -13.52220         0.010290      0.003021      0.022311
      4.05891     -5.79142    -13.52115        -0.033728     -0.050802      0.002980
      8.29881     -0.00000    -13.52010        -0.016202     -0.049061     -0.002720
      6.10733     -0.00000     -6.68564         0.011080      0.003100      0.022769
     -2.46917     -3.01145    -10.08124         0.014115     -0.010113     -0.001662
      1.77073      2.77997    -10.08020        -0.018991      0.011877      0.049002
      6.01063     -3.01145    -10.07915         0.008443      0.011299      0.054219
     -0.27769     -3.01145    -16.91570         0.008309     -0.003198     -0.003565
      3.96221     -2.77997    -16.91466         0.028681      0.017148      0.000220
      1.77073     -2.77997    -10.08020         0.000980     -0.002332      0.005861
      6.01063      3.01145    -10.07915         0.005023     -0.000015      0.002557
     -6.70907     -2.77997    -10.08229         0.010964      0.003975     -0.005942
      1.88111     -5.79142    -16.48029        -0.040089     -0.009151     -0.052578
     -0.31038     -5.79142     -9.64583        -0.036524     -0.129772      0.060007
      3.92953      0.00000     -9.64479        -0.045793      0.022926     -0.026873
      1.73804      0.00000     -2.81033        -0.029155     -0.013925     -0.023075
      6.42092     -2.92863    -13.74393         0.582911      0.630612     -0.680730
      4.24110     -2.91813     -6.92186        -0.017637     -0.018309      0.015864
     -2.04722     -2.91813    -13.75842        -0.022643     -0.015599      0.020190
     -4.23870     -2.91813     -6.92396        -0.014549     -0.019584      0.017636
      0.00120     -2.87329     -6.92291        -0.007216     -0.029527     -0.012284
      4.24110      2.91813     -6.92186        -0.066894      0.015755      0.016638
     -2.04722     -8.66471    -13.75842        -0.011470      0.016876      0.022971
      2.19268     -2.87329    -13.75737        -0.075570      0.011492      0.012947
 -----------------------------------------------------------------------------------
    total drift:                               -0.030030     -0.002007      0.023665
```

## Frequencies at the wave vectors that the supercell holds, in THz

(0.250, 0.250, 0.250): 1.38 1.52 1.65 1.80 2.01 2.04 2.16 2.30 2.41 2.58 2.68 2.85 3.02 3.18 3.51 3.53 3.64 3.66 4.07 4.14 4.51 4.55 4.78 4.96 5.20 5.39 5.84 5.99 6.15 6.62 6.80 7.39 7.62 7.72 8.02 8.41 8.88 9.13 9.43 9.74 10.12 10.38 11.03 11.06 11.71 11.78 12.19 12.44 12.54 12.94 13.32 14.12 15.85 16.42 19.20 19.37 20.58 21.47 21.72 22.73 22.83 23.37 23.77 26.14 26.60 27.01

(0.500, 0.500, 0.500): 1.99 2.09 2.22 2.24 2.38 2.39 2.65 2.67 2.68 2.74 2.80 2.92 3.08 3.28 3.31 3.43 3.45 3.67 3.86 4.02 4.19 4.39 4.50 4.99 5.05 5.11 5.41 5.57 6.14 6.74 7.30 7.41 7.71 8.31 8.51 8.97 9.04 9.12 9.35 9.67 10.50 10.63 11.20 11.35 11.46 11.74 12.13 12.36 12.48 12.79 13.11 13.81 15.72 16.07 18.16 19.14 19.70 21.59 21.74 22.04 22.85 23.45 24.13 26.14 26.36 27.27
